# Phonons of AgAu3 in DFT: KTl2Zn12Ag6Au3F36

Calculated with VASP (r²SCAN+rVV10) and phonopy.

## The displacements

| Run | Atom | Displacement (Å) | Energy above the undisplaced cell (meV) | Restoring force over displacement (eV/Å²) | Electronic steps |
| --- | --- | --- | --- | --- | --- |
| 1 | Ag 1 | 0.0141 0.0141 0.0000 | 1.64 | 5.905 | 9 |
| 2 | Au 17 | 0.0141 0.0141 0.0000 | 1.83 | 6.355 | 9 |
| 3 | Ag 1 | −0.0141 −0.0141 0.0000 | 1.64 | 5.901 | 9 |
| 4 | Au 17 | −0.0141 −0.0141 0.0000 | 1.83 | 6.353 | 9 |

## The run that the report quotes

```
DAV:   3    -0.267651342300E+04   -0.71636E-01   -0.12620E+00 43416   0.353E+00    0.221E+00
DAV:   4    -0.267643326786E+04    0.80155E-01   -0.41237E-01 40808   0.274E+00    0.448E-01
DAV:   5    -0.267643501029E+04   -0.17424E-02   -0.15605E-02 41832   0.615E-01    0.213E-01
DAV:   6    -0.267643548341E+04   -0.47312E-03   -0.11871E-03 45896   0.190E-01    0.996E-02
DAV:   7    -0.267643557007E+04   -0.86662E-04   -0.15043E-04 44472   0.528E-02    0.201E-02
DAV:   8    -0.267643559060E+04   -0.20530E-04   -0.16803E-05 27752   0.181E-02    0.136E-02
DAV:   9    -0.267643559243E+04   -0.18255E-05   -0.26574E-06 15256   0.954E-03
   1 F= -.26764356E+04 E0= -.26763838E+04  d E =-.103611E+00
```

```
  FREE ENERGIE OF THE ION-ELECTRON SYSTEM (eV)
  ---------------------------------------------------
  free  energy   TOTEN  =     -2676.43559243 eV

  energy  without entropy=    -2676.33198102  energy(sigma->0) =    -2676.38378672
 POSITION                                       TOTAL-FORCE (eV/Angst)
 -----------------------------------------------------------------------------------
     10.23588     -6.14153      2.04718         0.004537     -0.012007     -0.014997
      6.14153      2.04718      2.04718        -0.000186     -0.000108      0.000220
     10.23588      2.04718      2.04718         0.000008      0.000134      0.000021
     14.33024      2.04718      2.04718        -0.000659     -0.000397     -0.000159
     10.23588     -2.04718      2.04718         0.004237     -0.011548      0.014313
     14.33024     -2.04718      2.04718        -0.000630     -0.000424      0.000103
     10.23588      6.14153      2.04718         0.000054      0.000107     -0.000032
      6.14153     -2.04718      2.04718        -0.000221      0.000006     -0.000182
     18.42459      2.04718      6.14153         0.004537     -0.012007      0.014997
     14.33024     -6.14153      6.14153        -0.000186     -0.000108     -0.000220
     10.23588      2.04718      6.14153         0.000008      0.000134     -0.000021
     14.33024      2.04718      6.14153        -0.000659     -0.000397      0.000159
     10.23588     -2.04718      6.14153         0.004237     -0.011548     -0.014313
     14.33024     -2.04718      6.14153        -0.000630     -0.000424     -0.000103
     18.42459     -2.04718      6.14153         0.000054      0.000107      0.000032
     14.33024      6.14153      6.14153        -0.000221      0.000006      0.000182
     10.22174     -4.10850      4.09435         0.093737      0.085966     -0.000000
     14.33024     -4.09435      4.09435        -0.004103      0.000713     -0.000000
     10.23588      4.09435      4.09435         0.000635      0.000295     -0.000000
     14.33024      4.09435      4.09435        -0.004158      0.000809     -0.000000
     10.23588      0.00000      4.09435         0.000666     -0.003005     -0.000000
     14.33024     -0.00000      4.09435         0.003634      0.004565     -0.000000
     18.42459      0.00000      4.09435         0.000829     -0.003040     -0.000000
      6.14153      0.00000      4.09435        -0.000435      0.000544     -0.000000
     10.23588      4.09435      0.00000         0.000565      0.000021     -0.000016
      6.14153     -4.09435      0.00000         0.001409      0.000165      0.001899
     10.23588     -4.09435      0.00000         0.000565      0.000021      0.000016
      6.14153      4.09435      0.00000         0.001409      0.000165     -0.001899
      2.04718      0.00000      0.00000         0.000012      0.000954      0.001312
      6.14153      0.00000      0.00000        -0.000201     -0.000026      0.000043
     10.23588     -0.00000      0.00000         0.000012      0.000954     -0.001312
     14.33024      0.00000      0.00000        -0.000201     -0.000026     -0.000043
     12.28306     -6.14153      4.09435         0.000879      0.003904     -0.000000
      8.18871      2.04718      4.09435        -0.000032      0.000386     -0.000000
     12.28306      2.04718      4.09435         0.000078     -0.000110     -0.000000
     16.37741      2.04718      4.09435        -0.029211     -0.032008     -0.000000
     12.28306     -2.04718      4.09435        -0.026210     -0.028972     -0.000000
     16.37741     -2.04718      4.09435         0.000099     -0.000230     -0.000000
     12.28306      6.14153      4.09435         0.000018      0.000448     -0.000000
      8.18871     -2.04718      4.09435         0.000940      0.003900     -0.000000
     12.28306      2.04718      0.00000        -0.000065     -0.000048      0.000157
      8.18871     -6.14153      0.00000        -0.000138     -0.000101     -0.000720
      4.09435      2.04718      0.00000        -0.000065     -0.000048     -0.000157
      8.18871      2.04718      0.00000        -0.000138     -0.000101      0.000720
      4.09435     -2.04718      0.00000        -0.000137     -0.000097     -0.000694
      8.18871     -2.04718      0.00000        -0.000085     -0.000037      0.000145
     12.28306     -2.04718      0.00000        -0.000137     -0.000097      0.000694
      8.18871      6.14153      0.00000        -0.000085     -0.000037     -0.000145
     12.28306     -4.09435      2.04718        -0.012967      0.004510      0.016661
      8.18871      4.09435      2.04718         0.000041     -0.000022      0.000214
     12.28306      4.09435      2.04718         0.000029     -0.000028     -0.000254
      8.18871     -4.09435      2.04718        -0.013536      0.004808     -0.017551
     12.28306     -0.00000      2.04718        -0.000606     -0.000953      0.000237
     16.37741      0.00000      2.04718        -0.000613     -0.000980     -0.000392
      4.09435      0.00000      2.04718         0.000271     -0.000510     -0.000243
      8.18871      0.00000      2.04718         0.000197     -0.000501      0.000255
     12.28306     -4.09435      6.14153        -0.012967      0.004510     -0.016661
     16.37741     -4.09435      6.14153         0.000041     -0.000022     -0.000214
     12.28306      4.09435      6.14153         0.000029     -0.000028      0.000254
     16.37741      4.09435      6.14153        -0.013536      0.004808      0.017551
     12.28306      0.00000      6.14153        -0.000606     -0.000953     -0.000237
     16.37741     -0.00000      6.14153        -0.000613     -0.000980      0.000392
     20.47176      0.00000      6.14153         0.000271     -0.000510      0.000243
      8.18871      0.00000      6.14153         0.000197     -0.000501     -0.000255
 -----------------------------------------------------------------------------------
    total drift:                               -0.000017      0.000054     -0.000000
```

## Frequencies at the wave vectors that the supercell holds, in THz

(−0.250, 0.250, −0.250): 1.23 1.23 2.17 2.33 2.33 2.54 2.54 2.84 3.65 4.09 4.45 4.45

(0.500, 0.000, 0.000): 1.72 1.72 1.88 1.88 2.35 2.79 3.14 3.48 3.48 3.86 3.99 3.99

(0.500, 0.500, 0.000): 1.74 1.78 1.83 1.83 2.51 2.51 2.60 3.52 3.64 3.86 4.28 4.28

(0.500, 0.500, 0.500): 1.85 1.85 1.90 1.90 1.90 1.98 1.98 1.98 4.60 4.86 4.86 4.86
